# Phonons of V2O3 in DFT: V3Sn5ClO12

Calculated with VASP (r²SCAN+rVV10) and phonopy.

## The displacements

| Run | Atom | Displacement (Å) | Energy above the undisplaced cell (meV) | Restoring force over displacement (eV/Å²) | Electronic steps |
| --- | --- | --- | --- | --- | --- |
| 1 | O 1 | −0.0100 0.0173 0.0000 | 3.10 | 11.487 | 37 |
| 2 | O 1 | −0.0091 −0.0052 −0.0170 | 2.48 | 9.025 | 38 |
| 3 | V 49 | −0.0091 −0.0052 −0.0170 | 3.64 | 14.963 | 38 |
| 4 | O 1 | 0.0100 −0.0173 0.0000 | 2.98 | 11.270 | 34 |
| 5 | O 1 | 0.0091 0.0052 0.0170 | 2.58 | 8.615 | 36 |
| 6 | V 49 | 0.0091 0.0052 0.0170 | 3.91 | 15.096 | 35 |

## The run that the report quotes

```
DAV:  29    -0.999208415232E+03   -0.16980E-03   -0.49347E-04 76160   0.641E-02    0.382E-02
DAV:  30    -0.999208489611E+03   -0.74379E-04   -0.30908E-04 75608   0.495E-02    0.304E-02
DAV:  31    -0.999208503354E+03   -0.13743E-04   -0.16123E-04 56712   0.398E-02    0.206E-02
DAV:  32    -0.999208520861E+03   -0.17507E-04   -0.11417E-04 64936   0.294E-02    0.149E-02
DAV:  33    -0.999208529068E+03   -0.82070E-05   -0.46241E-05 44352   0.230E-02    0.128E-02
DAV:  34    -0.999208529606E+03   -0.53839E-06   -0.27747E-05 44736   0.228E-02    0.914E-03
DAV:  35    -0.999208529857E+03   -0.25039E-06   -0.19353E-05 44192   0.211E-02
   1 F= -.99920853E+03 E0= -.99911649E+03  d E =-.184071E+00  mag=    64.0007
```

```
  FREE ENERGIE OF THE ION-ELECTRON SYSTEM (eV)
  ---------------------------------------------------
  free  energy   TOTEN  =      -999.20852986 eV

  energy  without entropy=     -999.02445900  energy(sigma->0) =     -999.11649443
 POSITION                                       TOTAL-FORCE (eV/Angst)
 -----------------------------------------------------------------------------------
      3.25548      2.77274     -5.82484         0.001942      0.004221      0.001819
     -1.70844      2.77274     -5.82484         0.002378      0.001721      0.003496
      5.73744     -1.52614     -5.82484         0.026594      0.050544      0.037071
      0.77352     -1.52614     -5.82484         0.003813      0.004239     -0.000526
      5.73744      4.20570     -1.16497         0.003005      0.006787      0.000281
      0.77352      4.20570     -1.16497         0.004294      0.001397     -0.001941
      8.21940     -0.09318     -1.16497        -0.004866      0.004429     -0.004396
      3.25548     -0.09318     -1.16497         0.001589      0.004172      0.000266
     -3.25548      5.82502     -8.15478        -0.006730     -0.005554     -0.003901
     -8.21940      5.82502     -8.15478         0.013301      0.001139      0.004826
     -0.77352      1.52614     -8.15478        -0.003891     -0.008133      0.002120
     -5.73744      1.52614     -8.15478        -0.001501     -0.003489     -0.002075
     -0.77352      7.25798     -3.49491        -0.004525      0.002242     -0.000762
     -5.73744      7.25798     -3.49491        -0.002104     -0.005149     -0.001554
      1.70844      2.95910     -3.49491        -0.001550     -0.004644     -0.001815
     -3.25548      2.95910     -3.49491        -0.001179     -0.004354     -0.001994
     -0.77352      4.20570     -8.15478         0.033462      0.035198      0.047184
     -5.73744      4.20570     -8.15478        -0.002369      0.003171      0.000320
      1.70844     -0.09318     -8.15478        -0.006002      0.002792      0.001010
     -3.25548     -0.09318     -8.15478        -0.002244      0.008008     -0.001238
      1.70844      5.63866     -3.49491         0.002427      0.003488      0.000023
     -3.25548      5.63866     -3.49491        -0.002526      0.002859     -0.000104
      4.19040      1.33978     -3.49491        -0.004217      0.000189     -0.003043
     -0.77352      1.33978     -3.49491        -0.002724      0.003980     -0.001180
      0.77352      4.39206     -5.82484         0.029882     -0.020040      0.026949
     -4.19040      4.39206     -5.82484         0.000546     -0.001906      0.001004
      3.25548      0.09318     -5.82484        -0.001414     -0.002714     -0.000147
     -1.70844      0.09318     -5.82484        -0.002027     -0.010528     -0.005934
      3.25548      5.82502     -1.16497        -0.002676     -0.005543     -0.004057
     -1.70844      5.82502     -1.16497        -0.000027     -0.002459      0.000604
      5.73744      1.52614     -1.16497         0.001941     -0.005041      0.001179
      0.77352      1.52614     -1.16497         0.004860      0.000281     -0.002721
     -1.54704      5.73184     -5.82484        -0.003303      0.001814      0.012074
     -6.51096      5.73184     -5.82484        -0.002585     -0.004947      0.003177
      0.93492      1.43296     -5.82484        -0.007280      0.002872     -0.000182
     -4.02900      1.43296     -5.82484        -0.005478     -0.003206     -0.000544
      0.93492      7.16480     -1.16497        -0.003704      0.002165     -0.001279
     -4.02900      7.16480     -1.16497        -0.002939     -0.002315     -0.003409
      3.41688      2.86592     -1.16497        -0.007205     -0.002592      0.001566
     -1.54704      2.86592     -1.16497        -0.005069      0.002427     -0.004381
      1.54704      2.86592     -8.15478         0.010444     -0.000103      0.003571
     -3.41688      2.86592     -8.15478         0.003877     -0.000819      0.000040
      4.02900     -1.43296     -8.15478         0.019472      0.000549      0.019109
     -0.93492     -1.43296     -8.15478         0.001495     -0.002510      0.006047
      4.02900      4.29888     -3.49491         0.005375      0.000606     -0.000228
     -0.93492      4.29888     -3.49491         0.002169     -0.005139      0.003042
      6.51096     -0.00000     -3.49491         0.006783     -0.002043      0.000036
      1.54704     -0.00000     -3.49491         0.006042     -0.000291      0.000046
      0.00907      5.73708     -7.17009        -0.133061     -0.077107     -0.260492
     -4.96392      5.73184     -7.18712         0.009360     -0.001698     -0.003454
      2.48196      1.43296     -7.18712        -0.006519     -0.000451     -0.005655
     -2.48196      1.43296     -7.18712         0.001178      0.004417     -0.006669
      2.48196      7.16480     -2.52725         0.001237      0.000388      0.000541
     -2.48196      7.16480     -2.52725        -0.000757     -0.000647     -0.000476
      4.96392      2.86592     -2.52725         0.002695      0.001593      0.003145
     -0.00000      2.86592     -2.52725        -0.000972     -0.000296     -0.000197
     -2.48196      4.29888     -9.12244         0.044606      0.001469      0.032130
     -7.44587      4.29888     -9.12244        -0.006969      0.007893      0.003344
      0.00000      0.00000     -9.12244         0.007526      0.008118     -0.004409
     -4.96392      0.00000     -9.12244        -0.023498     -0.019223      0.019753
      0.00000      5.73184     -4.46257        -0.012406     -0.012541      0.068572
     -4.96392      5.73184     -4.46257         0.000057      0.000497      0.001214
      2.48196      1.43296     -4.46257        -0.005278      0.000468      0.000991
     -2.48196      1.43296     -4.46257        -0.002091     -0.000846      0.002839
      0.00000      2.86592     -6.79251        -0.019588     -0.004767     -0.029022
     -4.96392      2.86592     -6.79251         0.002234      0.001954     -0.004370
      2.48196     -1.43296     -6.79251         0.010263      0.005591     -0.016913
     -2.48196     -1.43296     -6.79251         0.014392      0.002533     -0.020400
      2.48196      4.29888     -2.13263        -0.000638      0.004068      0.000749
     -2.48196      4.29888     -2.13263         0.000484     -0.001847      0.000807
      4.96392      0.00000     -2.13263         0.001164     -0.000772     -0.000491
      0.00000      0.00000     -2.13263        -0.000864     -0.000226      0.006330
      2.48196      4.29888     -4.85718         0.010675     -0.005002      0.011597
     -2.48196      4.29888     -4.85718        -0.003329      0.001146      0.002437
      4.96392     -0.00000     -4.85718        -0.000841      0.022416      0.021303
     -0.00000     -0.00000     -4.85718         0.005007     -0.001275      0.005328
      4.96392      5.73184     -0.19731        -0.011825      0.021663      0.015667
     -0.00000      5.73184     -0.19731         0.004585     -0.001585      0.005961
      7.44588      1.43296     -0.19731         0.021285      0.001394      0.015879
      2.48196      1.43296     -0.19731        -0.003668     -0.005100      0.004517
 -----------------------------------------------------------------------------------
    total drift:                                0.001762      0.000763      0.000491
```

## Frequencies at the wave vectors that the supercell holds, in THz

(0.500, 0.500, 0.500): 2.20 2.34 5.37 5.46 5.57 6.08 6.84 7.17 8.29 8.57 8.95 9.48 9.88 10.01 10.22 10.51 10.52 11.44 12.67 13.32 13.44 14.06 14.43 15.07 15.27 15.35 15.95 16.64 16.95 17.23

(0.500, 0.500, 0.000): 3.84 3.84 4.90 4.90 5.72 5.72 7.55 7.55 8.28 8.28 8.65 8.65 9.50 9.50 10.08 10.08 11.52 11.52 12.80 12.80 13.78 13.78 15.20 15.20 15.29 15.29 16.14 16.14 17.14 17.14

(0.000, 0.000, 0.500): 4.60 4.60 4.60 4.60 6.74 6.74 7.74 7.74 7.74 7.74 8.32 8.32 10.36 10.36 10.36 10.36 11.00 11.00 13.57 13.57 13.57 13.57 14.79 14.79 15.71 15.71 16.05 16.05 16.05 16.05
